# Powder patterns and thermal motion: Rb9Ca5Sn4H27, polymorph S2

DFT here is VASP in r²SCAN+rVV10.

The nominal charges in Rb9Ca5Sn4H27 are Rb +1, Ca +2, Sn +2 and H -1.

Conventional cell of polymorph S2 at 300 K, from DFT's static cell and the learned potential's expansion by zero-point and thermal motion together
| Space group | a (Å) | b | c | α (°) | β | γ |
| --- | --- | --- | --- | --- | --- | --- |
| P1 | 6.816 | 10.167 | 14.018 | 104.2 | 96.4 | 98.9 |

Its highest X-ray peaks from 2θ = 3.1° to 70°, simulated for a wavelength of 1.5406 Å and lines 0.12° wide, each given by the reflection that adds the most at its top, and how far the learned potential's own cell would shift that
| h k l | d (Å) | 2θ (°) | Peak's height (highest = 100) | Shift in 2θ (°) |
| --- | --- | --- | --- | --- |
| 0 0 1 | 13.424 | 6.58 | 38 | 0.03 |
| 1 −2 2 | 3.884 | 22.88 | 67 | 0.07 |
| 1 2 0 | 3.605 | 24.68 | 100 | 0.01 |
| 1 −2 3 | 3.347 | 26.61 | 66 | 0.10 |
| 1 1 −4 | 3.202 | 27.84 | 40 | 0.14 |
| −2 1 2 | 3.073 | 29.04 | 57 | 0.04 |

Mean square displacements in S2 at 300 K, in the learned potential (Å²)
| H | Ca | Rb | Sn |
| --- | --- | --- | --- |
| 0.0654 | 0.0186 | 0.0350 | 0.0344 |

Limits and warnings
Texture, absorption, anomalous scattering and diffuse scattering are left out.
In S2 74% of the rms force at 100 K isn't harmonic, so its values at that temperature and above are rough.
No separate long-range electric term is added to the phonons, so the splitting of longitudinal from transverse optical modes is missing at Γ and rough near it.
Ordinary hydrogen gives neutrons a large incoherent background, and the deuteride's strengths would differ.
